# Self-consistent phonons for S99: Fr3Pd5

Its self-consistent runs, the preliminary ones and those for corrections included. Energies and band edges depend on the cutoff and k-points, and different programs and functionals share no zero
| Program | Functional | Cutoff (eV) | Cell | Å³/atom | k-points | Energy (eV) | Pressure (GPa) | Largest force (eV/Å) |
| --- | --- | --- | --- | --- | --- | --- | --- | --- |
| Our DFT code | r2scan+rvv10 | 500 | Fr6Pd10 | 34.414 | 8 | −158165.13211 | −0.066 | 0.0517 |
| Our DFT code | r2scan+rvv10 | 500 | Fr6Pd10 | 34.021 | 24 | −158165.18521 | 0.003 | 0.0043 |
| Our DFT code | r2scan+rvv10 | 500 | Fr6Pd10 | 34.021 | 50 | −158165.16929 | 0.024 | 0.0125 |
| Our DFT code | r2scan+rvv10 | 500 | Fr6Pd10 | 34.021 | 24 | −158165.20361 | 0.043 | 0.0352 |
| Our DFT code | r2scan+rvv10 | 500 | Fr12Pd20 | 34.343 | 12 | −316329.02000 | 0.393 | 1.1673 |
| Our DFT code | r2scan+rvv10 | 500 | Fr12Pd20 | 34.343 | 12 | −316329.23906 | 0.078 | 1.2742 |
| Our DFT code | r2scan+rvv10 | 500 | Fr12Pd20 | 34.343 | 12 | −316329.34504 | 0.152 | 1.2074 |
| Our DFT code | r2scan+rvv10 | 500 | Fr12Pd20 | 34.343 | 12 | −316329.09502 | 0.145 | 1.5274 |
| Our DFT code | r2scan+rvv10 | 500 | Fr12Pd20 | 34.343 | 12 | −316329.43913 | −0.306 | 1.2417 |
| Our DFT code | r2scan+rvv10 | 500 | Fr12Pd20 | 34.343 | 12 | −316329.25173 | 0.155 | 2.7877 |
| Our DFT code | r2scan+rvv10 | 500 | Fr12Pd20 | 34.343 | 12 | −316329.27532 | 0.191 | 1.3599 |
| Our DFT code | r2scan+rvv10 | 500 | Fr12Pd20 | 34.343 | 12 | −316329.07554 | 0.081 | 1.7802 |
| Our DFT code | r2scan+rvv10 | 500 | Fr12Pd20 | 34.343 | 12 | −316329.15711 | −0.212 | 1.5500 |
| Our DFT code | r2scan+rvv10 | 500 | Fr12Pd20 | 34.343 | 12 | −316329.00395 | 0.063 | 1.2614 |
| Our DFT code | r2scan+rvv10 | 500 | Fr12Pd20 | 34.343 | 12 | −316329.14329 | −0.257 | 1.1698 |
| Our DFT code | r2scan+rvv10 | 500 | Fr12Pd20 | 34.343 | 12 | −316329.32327 | −0.094 | 1.4503 |
| Our DFT code | r2scan+rvv10 | 500 | Fr12Pd20 | 34.343 | 12 | −316329.26631 | 0.203 | 1.2741 |
| Our DFT code | r2scan+rvv10 | 500 | Fr12Pd20 | 34.343 | 12 | −316329.37950 | 0.059 | 1.5540 |
